# More states and competing phases in DFT: Si3Ge3C10Se2S2N20F20

DFT here is VASP in r²SCAN+rVV10.

SiGeC7SN2F6, as DFT relaxed it:
P1; a 6.435, b 6.985, c 12.581, α 97.7, β 104.2, γ 106.0
Si 0.009 0.815 0.596
Si 0.273 0.339 0.523
Ge 0.868 0.336 0.790
Ge 0.725 0.717 0.893
C 0.867 0.638 0.239
C 0.987 0.016 0.216
C 0.948 0.477 0.266
C 0.307 0.681 0.329
C 0.027 0.830 0.244
C 0.391 0.565 0.836
C 0.780 0.281 0.231
C 0.376 0.138 0.198
C 0.428 0.975 0.243
C 0.794 0.078 0.230
C 0.564 0.299 0.195
C 0.971 0.131 0.874
C 0.154 0.143 0.182
C 0.257 0.832 0.272
S 0.573 0.544 0.182
S 0.888 0.515 0.966
N 0.165 0.509 0.327
N 0.201 0.474 0.815
N 0.624 0.940 0.245
N 0.963 0.982 0.906
F 0.648 0.869 0.990
F 0.115 0.866 0.500
F 0.422 0.280 0.452
F 0.857 0.952 0.609
F 0.867 0.584 0.564
F 0.109 0.289 0.130
F 0.722 0.685 0.749
F 0.327 0.252 0.633
F 0.200 0.862 0.709
F 0.013 0.235 0.466
F 0.330 0.574 0.565
F 0.517 0.724 0.397
Si has 4 F at 1.56–1.58 Å; Ge has 1 or 3 N/F at 1.76–2.02 Å; C has 0 to 2 N/F at 1.15–1.36 Å; C–S contacts of 1.73–1.75 Å; C–C contacts of 1.39–1.47 Å.

The relaxation of SiGeC7SN2F6 on the coarser k-mesh, printed by the script:
step   energy/eV  volume/Å³  force/(eV/Å)  pressure/GPa  cycles
   1  -305.29138     528.46        0.5264         0.502      10
   2  -305.29845     519.92        0.5535         0.796      13
   3  -305.34055    515.839        1.0068          0.16      10
   4  -305.33708    514.944        0.9277        -0.231      11
   5  -305.30107    518.991        0.5766         -0.81      13
   6  -305.34225    515.998        0.6905         -0.08      12
   7  -305.35541    515.469        0.3519         0.074      11
   8  -305.35826    515.273        0.3245        -0.006      12
   9  -305.36109    514.995        0.1385        -0.113      11
  10  -305.36375    515.033        0.1206        -0.062      13
  11  -305.36405    515.046          0.12        -0.045      12
  12  -305.36502    514.698        0.0437        -0.098      11
  13  -305.36498    513.683         0.042        -0.023      13
  14  -305.36539    514.185        0.0148        -0.023      13
  15  -305.53943    514.185        0.4688        -0.099      11
  16  -305.52949    505.749        0.4671         0.216      11
  17  -305.54918    514.692        0.0935        -0.053      14
  18  -305.54361    514.761        0.3584        -0.086      11
  19  -305.54859     515.68         0.098        -0.058      12
  20  -305.54628    515.321        0.1475        -0.043      13
  21  -305.55014    515.482        0.0876        -0.126      12
  22  -305.55011    513.514        0.0429         0.018      13
  23  -305.55018    514.216        0.0401        -0.048      13
  24  -305.55057    514.741        0.0232        -0.057      13

VASP's OSZICAR for SiGeC7SN2F6, on the final 4×4×2 k-mesh:
       N       E                     dE             d eps       ncg     rms          rms(c)
DAV:   1    -0.305599578355E+03   -0.30560E+03   -0.57669E+00  8272   0.185E+01    0.329E+00
DAV:   2    -0.305566117948E+03    0.33460E-01   -0.61464E-01  9440   0.686E+00    0.286E+00
DAV:   3    -0.305555672939E+03    0.10445E-01   -0.71085E-02  9400   0.200E+00    0.166E+00
DAV:   4    -0.305552248397E+03    0.34245E-02   -0.15936E-02  9320   0.105E+00    0.377E-01
DAV:   5    -0.305551355938E+03    0.89246E-03   -0.37399E-03  9152   0.441E-01    0.100E-01
DAV:   6    -0.305550969274E+03    0.38666E-03   -0.10788E-03  9672   0.216E-01    0.704E-02
DAV:   7    -0.305550702964E+03    0.26631E-03   -0.18584E-04  9784   0.154E-01    0.273E-02
DAV:   8    -0.305550581350E+03    0.12161E-03   -0.20904E-04  8896   0.120E-01    0.165E-02
DAV:   9    -0.305550559761E+03    0.21588E-04   -0.12574E-04  8848   0.708E-02    0.137E-02
DAV:  10    -0.305550561465E+03   -0.17037E-05   -0.29484E-05  6336   0.331E-02
   1 F= -.30555056E+03 E0= -.30555056E+03  d E =-.203576E-29

SiGe3C10Se2S2N2F12, as DFT relaxed it:
P1; a 6.857, b 6.968, c 10.485, α 75.3, β 84.3, γ 85.8
Si 0.205 0.409 0.002
Ge 0.472 0.606 0.279
Ge 0.020 0.219 0.586
Ge 0.790 0.867 0.991
C 0.412 0.216 0.480
C 0.159 0.446 0.465
C 0.301 0.121 0.596
C 0.888 0.923 0.392
C 0.610 0.916 0.539
C 0.892 0.625 0.552
C 0.054 0.624 0.454
C 0.781 0.814 0.508
C 0.061 0.811 0.363
C 0.584 0.105 0.449
Se 0.402 0.869 0.671
Se 0.698 0.424 0.792
S 0.774 0.149 0.325
S 0.252 0.874 0.245
N 0.336 0.405 0.410
N 0.883 0.468 0.653
F 0.570 0.926 0.924
F 0.122 0.336 0.150
F 0.866 0.620 0.043
F 0.061 0.374 0.904
F 0.627 0.814 0.161
F 0.683 0.554 0.364
F 0.397 0.278 0.983
F 0.483 0.445 0.706
F 0.254 0.633 0.965
F 0.497 0.479 0.156
F 0.898 0.031 0.058
F 0.939 0.913 0.843
Si has 4 F at 1.56–1.57 Å; Ge has 1 to 5 N/F at 1.71–2.15 Å; C has 0 or 1 N at 1.32–1.43 Å; Se has 0 or 2 N/F at 1.79–1.81 Å; C–C contacts of 1.37–1.46 Å; C–Se contacts of 1.85–1.87 Å; C–S contacts of 1.71–1.73 Å; Se–C contacts of 1.85–1.87 Å.

The relaxation of SiGe3C10Se2S2N2F12 on the coarser k-mesh, printed by the script:
step   energy/eV  volume/Å³  force/(eV/Å)  pressure/GPa  cycles
   1  -276.56485    496.911        0.7415         1.038      10
   2  -276.56992    487.018        0.7477         1.349      12
   3  -276.66021    481.311        0.2405         0.303      13
   4  -276.66052    488.547        0.2342        -0.457      12
   5  -276.67968    486.234        0.1347        -0.178      11
   6  -276.67388    483.525        0.1466         0.012      10
   7   -276.6854    483.824        0.0509        -0.058      12
   8  -276.68596    481.363        0.1355         0.069      11
   9  -276.68968    481.549        0.0361         0.012      11

VASP's OSZICAR for SiGe3C10Se2S2N2F12, on the final 4×4×3 k-mesh:
       N       E                     dE             d eps       ncg     rms          rms(c)
DAV:   1    -0.276736902781E+03   -0.27674E+03   -0.52209E+00 10560   0.196E+01    0.282E+00
DAV:   2    -0.276709049852E+03    0.27853E-01   -0.47163E-01 11952   0.667E+00    0.259E+00
DAV:   3    -0.276707339049E+03    0.17108E-02   -0.63978E-02 11584   0.175E+00    0.170E+00
DAV:   4    -0.276706960035E+03    0.37901E-03   -0.11895E-02 11888   0.100E+00    0.482E-01
DAV:   5    -0.276706412695E+03    0.54734E-03   -0.27937E-03 11888   0.672E-01    0.900E-02
DAV:   6    -0.276706503489E+03   -0.90795E-04   -0.14187E-03 12192   0.245E-01    0.725E-02
DAV:   7    -0.276706511214E+03   -0.77252E-05   -0.15669E-04 11472   0.904E-02    0.589E-02
DAV:   8    -0.276706512964E+03   -0.17499E-05   -0.11855E-05  5736   0.615E-02
   1 F= -.27670651E+03 E0= -.27670651E+03  d E =-.999358E-11

Ge2C3Se2SF6, as DFT relaxed it:
P1; a 4.897, b 9.645, c 9.876, α 100.3, β 95.4, γ 100.4
Ge 0.986 0.767 0.711
Ge 0.584 0.341 0.590
Ge 0.474 0.286 0.957
Ge 0.076 0.389 0.230
C 0.742 0.932 0.419
C 0.186 0.078 0.480
C 0.024 0.940 0.405
C 0.982 0.157 0.527
C 0.706 0.071 0.490
C 0.471 0.130 0.512
Se 0.492 0.800 0.005
Se 0.306 0.971 0.136
Se 0.501 0.752 0.380
Se 0.092 0.640 0.879
S 0.125 0.818 0.280
S 0.060 0.331 0.611
F 0.846 0.369 0.051
F 0.198 0.931 0.717
F 0.561 0.121 0.973
F 0.442 0.467 0.972
F 0.359 0.300 0.139
F 0.610 0.285 0.789
F 0.551 0.401 0.431
F 0.983 0.675 0.543
F 0.921 0.217 0.253
F 0.622 0.515 0.691
F 0.134 0.210 0.879
F 0.657 0.809 0.702
Ge has 2 to 6 F at 1.71–1.97 Å; C–Se contacts of 1.87 Å; C–C contacts of 1.38–1.45 Å; C–S contacts of 1.69–1.72 Å; Se–S contacts of 2.25–2.34 Å; Se–Se contacts of 2.28–2.35 Å; Se–C contacts of 1.87 Å.

The relaxation of Ge2C3Se2SF6 on the coarser k-mesh, printed by the script:
step   energy/eV  volume/Å³  force/(eV/Å)  pressure/GPa  cycles
   1  -253.17944     453.31        0.6536         1.349      10
   2  -253.17166    444.297        0.6708         1.798      12
   3  -253.26343    450.192        0.1991         0.138      13
   4  -253.27103    452.015        0.1564        -0.158      12
   5  -253.28124    451.559        0.0497          0.01      12
   6  -253.28076    451.106        0.0949         0.078      11
   7  -253.28381    452.106        0.0364        -0.044      12
   8  -253.27289    452.106        0.1402         0.161      17
   9  -253.25647    461.197        0.1356        -0.371      13
  10  -253.27337    451.957        0.0482         -0.09      13
  11  -253.27036    448.734        0.1945         0.031      12
  12  -253.27341    448.232        0.0792         0.094      12
  13   -253.2708    446.513        0.0498         0.184      12
  14  -253.27344    447.448        0.0351         0.167      12

VASP's OSZICAR for Ge2C3Se2SF6, on the final 5×3×3 k-mesh:
       N       E                     dE             d eps       ncg     rms          rms(c)
DAV:   1    -0.253278527195E+03   -0.25328E+03   -0.50821E+00  8868   0.200E+01    0.241E+00
DAV:   2    -0.253271972189E+03    0.65550E-02   -0.74289E-01 10284   0.112E+01    0.304E+00
DAV:   3    -0.253279561055E+03   -0.75889E-02   -0.82102E-02  9380   0.195E+00    0.286E+00
DAV:   4    -0.253281211479E+03   -0.16504E-02   -0.24099E-02  9252   0.327E+00    0.182E+00
DAV:   5    -0.253277522691E+03    0.36888E-02   -0.20551E-02  9316   0.161E+00    0.890E-01
DAV:   6    -0.253273624582E+03    0.38981E-02   -0.10724E-02  9428   0.185E+00    0.522E-01
DAV:   7    -0.253273896009E+03   -0.27143E-03   -0.41549E-03  9556   0.344E-01    0.441E-01
DAV:   8    -0.253274082829E+03   -0.18682E-03   -0.30671E-04  9948   0.153E-01    0.455E-01
DAV:   9    -0.253274064304E+03    0.18526E-04   -0.26769E-05  5556   0.586E-02    0.453E-01
DAV:  10    -0.253274111900E+03   -0.47597E-04   -0.44728E-04  9108   0.450E-01    0.573E-01
DAV:  11    -0.253274250010E+03   -0.13811E-03   -0.84097E-04  9148   0.630E-01    0.707E-01
DAV:  12    -0.253273946506E+03    0.30350E-03   -0.30068E-04  9364   0.270E-01    0.495E-01
DAV:  13    -0.253273833724E+03    0.11278E-03   -0.16052E-04  8980   0.955E-02    0.447E-01
DAV:  14    -0.253273732448E+03    0.10128E-03   -0.41512E-05  6876   0.831E-02    0.396E-01
DAV:  15    -0.253273516012E+03    0.21644E-03   -0.28840E-04  8748   0.244E-01    0.305E-01
DAV:  16    -0.253273432155E+03    0.83856E-04   -0.39185E-04  9804   0.220E-01    0.154E-01
DAV:  17    -0.253273438260E+03   -0.61050E-05   -0.54812E-05  5412   0.429E-02
   1 F= -.25327344E+03 E0= -.25327344E+03  d E =-.505092E-20
